# A search for the first reaction for F1-1: GdTc4Pt12

Its self-consistent runs, the preliminary ones and those for corrections included. Energies and band edges depend on the cutoff and k-points, and different programs and functionals share no zero
| Program | Functional | Cutoff (eV) | Cell | Å³/atom | k-points | Energy (eV) | Pressure (GPa) | Largest force (eV/Å) |
| --- | --- | --- | --- | --- | --- | --- | --- | --- |
| VASP | r2scan+rvv10 (spin) | 500 | Gd1Pt5 | 18.215 | 12 | −299.88495 |  | 0.0000 |
| VASP | r2scan+rvv10 (spin) | 600 | Gd1Pt5 | 17.946 | 12 | −299.96519 | 0.220 | 0.0000 |
| VASP | r2scan+rvv10 (spin) | 500 | Gd2Pt10 | 17.946 | 34 | −599.70750 |  | 0.0031 |
| VASP | r2scan+rvv10 (spin) | 500 | Gd1Pt5 | 17.946 | 35 | −299.85609 |  | 0.0000 |
| VASP | r2scan+rvv10 (spin) | 500 | Gd1Pt5 | 17.946 | 28 | −299.83981 |  | 0.0000 |
| VASP | r2scan+rvv10 (spin) | 500 | Gd2Pt10 | 17.946 | 21 | −599.70807 |  | 0.0000 |
| VASP | r2scan+rvv10 (spin) | 600 | Gd1Pt5 | 17.946 | 50 | −299.90955 | 0.359 | 0.0000 |
| VASP | r2scan+rvv10 (spin) | 600 | Gd1Pt5 | 17.963 | 50 | −299.91306 | 0.025 | 0.0000 |
| VASP | r2scan+rvv10 (spin) | 500 | Tc1Pt3 | 15.021 | 18 | −179.73730 |  | 0.1323 |
| VASP | r2scan+rvv10 | 600 | Tc1Pt3 | 14.784 | 24 | −179.84407 | −0.025 | 0.0014 |
| VASP | r2scan+rvv10 (spin) | 500 | Tc1Pt3 | 14.784 | 50 | −179.84529 |  | 0.0401 |
| VASP | r2scan+rvv10 | 500 | Tc1Pt3 | 14.784 | 50 | −179.84529 |  | 0.0417 |
| VASP | r2scan+rvv10 | 600 | Tc1Pt3 | 14.784 | 192 | −179.86827 | 0.025 | 0.0166 |
| VASP | r2scan+rvv10 (spin) | 500 | Pt5Tc4 | 14.800 | 12 | −361.22052 |  | 0.9284 |
| VASP | r2scan+rvv10 | 600 | Pt5Tc4 | 14.583 | 20 | −361.34827 | −0.032 | 0.0052 |
| VASP | r2scan+rvv10 (spin) | 500 | Pt5Tc4 | 14.583 | 44 | −361.23861 |  | 0.0631 |
| VASP | r2scan+rvv10 | 500 | Pt5Tc4 | 14.583 | 44 | −361.23861 |  | 0.0631 |
| VASP | r2scan+rvv10 | 600 | Pt5Tc4 | 14.583 | 72 | −361.30561 | 0.133 | 0.1099 |
| VASP | r2scan+rvv10 (spin) | 500 | Tc1Pt2 | 14.916 | 18 | −128.69192 |  | 0.0397 |
| VASP | r2scan+rvv10 | 600 | Tc1Pt2 | 14.681 | 30 | −128.67979 | 0.018 | 0.0009 |
| VASP | r2scan+rvv10 (spin) | 500 | Tc1Pt2 | 14.681 | 60 | −128.65950 |  | 0.0625 |
| VASP | r2scan+rvv10 | 500 | Tc1Pt2 | 14.681 | 60 | −128.65950 |  | 0.0643 |
| VASP | r2scan+rvv10 | 600 | Tc1Pt2 | 14.681 | 212 | −128.70064 | 0.130 | 0.0481 |
| VASP | r2scan+rvv10 (spin) | 500 | Tc6Pt2 | 14.521 | 12 | −260.17511 |  | 0.6329 |
| VASP | r2scan+rvv10 | 600 | Tc6Pt2 | 14.286 | 12 | −260.33914 | −0.061 | 0.0029 |
| VASP | r2scan+rvv10 (spin) | 500 | Tc6Pt2 | 14.286 | 35 | −260.33245 |  | 0.1320 |
| VASP | r2scan+rvv10 | 500 | Tc6Pt2 | 14.286 | 35 | −260.33245 |  | 0.1301 |
| VASP | r2scan+rvv10 | 600 | Tc6Pt2 | 14.286 | 40 | −260.34884 | −0.193 | 0.1962 |
| VASP | r2scan+rvv10 | 600 | Tc6Pt2 | 14.245 | 40 | −260.35507 | 0.167 | 0.0241 |
| VASP | r2scan+rvv10 (spin) | 500 | Gd2Pt1N2 | 15.619 | 12 | −157.44949 |  | 0.0684 |
| VASP | r2scan+rvv10 (spin) | 600 | Gd2Pt1N2 | 15.374 | 18 | −157.49860 | 0.218 | 0.0185 |
| VASP | r2scan+rvv10 (spin) | 500 | Gd2Pt1N2 | 15.374 | 48 | −157.46704 |  | 0.0426 |
| VASP | r2scan+rvv10 (spin) | 500 | Gd2Pt1N2 | 15.374 | 48 | −157.46852 |  | 0.0146 |
| VASP | r2scan+rvv10 (spin) | 500 | Gd4Pt2N4 | 15.374 | 42 | −314.91787 |  | 0.0404 |
| VASP | r2scan+rvv10 (spin) | 500 | Gd4Pt2N4 | 15.374 | 30 | −314.92482 |  | 0.0253 |
| VASP | r2scan+rvv10 (spin) | 500 | Gd2Pt1N2 | 15.374 | 46 | −157.46991 |  | 0.0095 |
| VASP | r2scan+rvv10 (spin) | 500 | Gd4Pt2N4 | 15.374 | 86 | −314.91808 |  | 0.0467 |
| VASP | r2scan+rvv10 (spin) | 500 | Gd2Pt1N2 | 15.374 | 65 | −157.47038 |  | 0.0119 |
| VASP | r2scan+rvv10 (spin) | 500 | Gd4Pt2N4 | 15.374 | 30 | −314.93179 |  | 0.0443 |
| VASP | r2scan+rvv10 (spin) | 600 | Gd2Pt1N2 | 15.374 | 65 | −157.49812 | 0.288 | 0.0196 |
| VASP | r2scan+rvv10 (spin) | 500 | Pt7Tc2 | 15.079 | 13 | −410.72667 |  | 0.2616 |
| VASP | r2scan+rvv10 | 600 | Pt7Tc2 | 14.866 | 23 | −410.90427 | −0.017 | 0.0020 |
| VASP | r2scan+rvv10 (spin) | 500 | Pt7Tc2 | 14.866 | 58 | −410.79029 |  | 0.0381 |
| VASP | r2scan+rvv10 | 500 | Pt7Tc2 | 14.866 | 58 | −410.79029 |  | 0.0374 |
| VASP | r2scan+rvv10 | 600 | Pt7Tc2 | 14.866 | 102 | −410.83978 | 0.117 | 0.0520 |
